# Thermal conductivity of the lattice: RbVPo3, polymorph S6

The DFT runs are in VASP (r²SCAN+rVV10).

The nominal charges in RbVPo3 are Rb +1, V +5 and Po -2.

Thermal conductivity of the lattice of polymorph S6, from three-phonon and isotope scattering in PET-MAD (phono3py, relaxation times, with the terms between branches)
| T (K) | Mean over directions (W/(m K)) | Share from coherence between branches |
| --- | --- | --- |
| 100 | 1.38 | 2% |
| 200 | 0.724 | 6% |
| 300 | 0.509 | 11% |
| 600 | 0.298 | 24% |
| 900 | 0.231 | 35% |

At 300 K, in W/(m K)
| Mean | Error bar | Along a | Along b | Along c | Mean with 30 nm grains |
| --- | --- | --- | --- | --- | --- |
| 0.51 | ±0.12 | 0.398 | 0.864 | 0.299 | 0.373 |

Sources of the error bar of S6, added in quadrature
| Source | Arithmetic | Change (W/(m K)) |
| --- | --- | --- |
| Mesh, carried on to an endless one | (0.509 − 0.492)/(∛(990/392) − 1) | 0.047 |
| Range of the constants | 0.561 − 0.492 | 0.069 |
| The potential against DFT, in the particle part | 0.453 × (0.86²/0.98^3.5 − 1) | −0.093 |
| The potential against DFT, in the coherence | 0.056 × (1/√0.98 − 1) | 0.001 |

Diffusivity κ/C and effusivity √(κC) of S6, from the mean conductivity and the harmonic heat capacity
| T (K) | κ (W/(m K)) | C (MJ/(m³ K)) | Diffusivity (mm²/s) | Effusivity (W √s/(m² K)) |
| --- | --- | --- | --- | --- |
| 100 | 1.38 | 0.937 | 1.48 | 1140 |
| 300 | 0.509 | 1.11 | 0.459 | 750 |
| 600 | 0.298 | 1.13 | 0.263 | 580 |

The modes of S6 at 300 K, with medians weighted by the heat carried as particles
| Median frequency (THz) | Speed (km/s) | Lifetime (ps) | Mean free path (nm) |
| --- | --- | --- | --- |
| 0.6 | 1.09 | 8.8 | 11 |

Anharmonicity of S6
| T (K) | Width ÷ frequency, capped at 100%, mean by heat capacity | Heat capacity in overdamped modes | Anharmonic share of the rms force |
| --- | --- | --- | --- |
| 100 | 0.8% | 0.0% | 15% |
| 300 | 2.4% | 0.0% | 24% |
| 600 | 4.7% | 0.0% | 34% |

The potential's forces over r²SCAN+rVV10's, in a shaken cell of S6
| Part | Ratio | Rms miss |
| --- | --- | --- |
| Harmonic | 0.98 | 12% |
| Anharmonic | 0.86 | 26% |

Limits and warnings
The bar is the mean's alone, and covers the mesh and the range of the third-order constants, and the potential's difference from DFT. It doesn't cover the harmonic supercell's size, four-phonon scattering, the shift of frequencies with temperature or defects, which may matter more.
As relaxed in the potential, S6 has only the symmetry P1 within the tolerance used, so tensors' entries that DFT's P-1 forbids, and small differences between its equal sites, shouldn't be trusted. This potential isn't exactly invariant under rotation, so that need not be a real distortion.
For Rb in S6 46% of the rms force isn't harmonic at 600 K, so that element's motion is rough from there.
No separate long-range electric term is added to the phonons, so the splitting of longitudinal from transverse optical modes is missing at Γ and rough near it.
The values are for a perfect crystal, and assume that the phase survives at each temperature.

Potential
The potential here is PET-MAD (pet-mad-s v1.6.0), an open one that learned r²SCAN and covers these elements. It has no spin–orbit coupling, and no bar covers that. Po is given a mass of 208.98, and the heat and damage of radioactive decay are left out.

Wall time and hardware
The test of anharmonicity, the third-order constants and phono3py's three runs, in PET-MAD, for S6 (10 atoms in the cell): 437 s on 60 CPU cores, of which the potential used 32.
Three self-consistent points with forces in r²SCAN+rVV10 (VASP, without symmetry), for S6 (20 atoms in the cell): 49 min on 16 CPU cores.


